# A search for the full decomposition for F1-1: MgHg2B12O21

Its self-consistent runs, the preliminary ones and those for corrections included. Energies and band edges depend on the cutoff and k-points, and different programs and functionals share no zero
| Program | Functional | Cutoff (eV) | Cell | Å³/atom | k-points | Energy (eV) | Pressure (GPa) | Largest force (eV/Å) |
| --- | --- | --- | --- | --- | --- | --- | --- | --- |
| VASP | r2scan+rvv10 (spin) | 500 | B8Hg2O14 | 8.171 | 12 | −290.07575 |  | 0.1028 |
| VASP | r2scan+rvv10 | 600 | B8Hg2O14 | 8.094 | 8 | −290.09501 | −0.093 | 0.0245 |
| VASP | r2scan+rvv10 | 600 | B8Hg2O14 | 8.094 | 27 | −290.09735 | −0.031 | 0.0265 |
| VASP | r2scan+rvv10 (spin) | 500 | Mg2B8O14 | 7.542 | 12 | −212.39083 |  | 0.0998 |
| VASP | r2scan+rvv10 | 600 | Mg2B8O14 | 7.494 | 8 | −212.39525 | 0.073 | 0.0077 |
| VASP | r2scan+rvv10 | 600 | Mg2B8O14 | 7.494 | 27 | −212.39613 | 0.001 | 0.0077 |
| VASP | r2scan+rvv10 (spin) | 500 | Mg4B50 | 7.702 | 6 | −387.53731 |  | 0.6172 |
| VASP | r2scan+rvv10 (spin) | 600 | Mg4B50 | 7.662 | 8 | −387.77811 | 0.002 | 0.0173 |
| VASP | r2scan+rvv10 | 500 | Mg4B50 | 7.662 | 8 | −387.64011 |  | 0.2250 |
| VASP | r2scan+rvv10 (spin) | 500 | Mg4B50 | 7.662 | 8 | −387.76864 |  | 0.0210 |
| VASP | r2scan+rvv10 (spin) | 600 | Mg4B50 | 7.662 | 12 | −387.77472 | 0.003 | 0.0149 |
| VASP | r2scan+rvv10 (spin) | 600 | Mg4B50 | 7.662 | 21 | −387.77405 | 0.001 | 0.0131 |
| VASP | r2scan+rvv10 (spin) | 500 | Mg4B28 | 7.877 | 8 | −226.35877 |  | 0.3056 |
| VASP | r2scan+rvv10 | 600 | Mg4B28 | 7.838 | 6 | −226.38728 | 0.044 | 0.0207 |
| VASP | r2scan+rvv10 | 600 | Mg4B28 | 7.838 | 18 | −226.40077 | 0.023 | 0.0383 |
